# Excerpts of the DFT runs: YMnCNO3

Calculated with VASP (r²SCAN+rVV10).

The nominal charges in YMnCNO3 are Y +3, Mn +2, C +4, N -3 and O -2.

VASP, the last line of OSZICAR for every state that had DFT:
polymorph S17, state S17, 28 atoms: 1 F= -.34712911E+03 E0= -.34712911E+03  d E =-.229018E-36  mag=    19.9997
    E0 / atoms = -347.12911 / 28 = -12.39747 eV
polymorph S1, state S1, 28 atoms: 1 F= -.34711963E+03 E0= -.34711963E+03  d E =-.931652E-30  mag=    19.9997
    E0 / atoms = -347.11963 / 28 = -12.39713 eV
polymorph F1, state F1-1, 14 atoms: 1 F= -.17355638E+03 E0= -.17355638E+03  d E =-.136767E-39  mag=     9.9999
    E0 / atoms = -173.55638 / 14 = -12.39688 eV
polymorph S3, state S3, 28 atoms: 1 F= -.34708690E+03 E0= -.34708690E+03  d E =-.102640E-27  mag=    19.9995
    E0 / atoms = -347.08690 / 28 = -12.39596 eV
polymorph F3, state F3-1, 28 atoms: 1 F= -.34707748E+03 E0= -.34707748E+03  d E =-.282953E-68  mag=    19.9997
    E0 / atoms = -347.07748 / 28 = -12.39562 eV
polymorph S4, state S4, 28 atoms: 1 F= -.34707486E+03 E0= -.34707486E+03  d E =-.557251E-54  mag=    19.9996
    E0 / atoms = -347.07486 / 28 = -12.39553 eV
polymorph S5, state S5, 56 atoms: 1 F= -.69413209E+03 E0= -.69413209E+03  d E =-.139658E-14  mag=    39.9999
    E0 / atoms = -694.13209 / 56 = -12.39522 eV
polymorph F2, state F2-1, 42 atoms: 1 F= -.52059485E+03 E0= -.52059485E+03  d E =-.118901E-41  mag=    29.9997
    E0 / atoms = -520.59485 / 42 = -12.39512 eV
polymorph S8, state S8, 28 atoms: 1 F= -.34705020E+03 E0= -.34705020E+03  d E =-.646398E-34  mag=    19.9997
    E0 / atoms = -347.05020 / 28 = -12.39465 eV
polymorph F2, state F2-7, 42 atoms: 1 F= -.52046676E+03 E0= -.52046676E+03  d E =-.291056E-30  mag=    29.9997
    E0 / atoms = -520.46676 / 42 = -12.39207 eV
polymorph F3, state F3-4, 56 atoms: 1 F= -.69377394E+03 E0= -.69377394E+03  d E =-.792577E-51  mag=    39.9988
    E0 / atoms = -693.77394 / 56 = -12.38882 eV
polymorph F1, state F1-5, 42 atoms: 1 F= -.52027806E+03 E0= -.52027806E+03  d E =-.319362E-70  mag=    30.0000
    E0 / atoms = -520.27806 / 42 = -12.38757 eV
polymorph F2, state F2-31, 42 atoms: 1 F= -.52013147E+03 E0= -.52013147E+03  d E =-.152057E-42  mag=    30.0000
    E0 / atoms = -520.13147 / 42 = -12.38408 eV
polymorph F1, state F1-SQS, 42 atoms: 1 F= -.52011117E+03 E0= -.52011117E+03  d E =-.536328E-11  mag=    29.9998
    E0 / atoms = -520.11117 / 42 = -12.38360 eV
polymorph S973, state S973, 28 atoms: 1 F= -.34616477E+03 E0= -.34616477E+03  d E =-.273735E-11  mag=    20.0003
    E0 / atoms = -346.16477 / 28 = -12.36303 eV
polymorph S737, state S737, 28 atoms: 1 F= -.34604262E+03 E0= -.34604262E+03  d E =-.263353E-44  mag=    19.9997
    E0 / atoms = -346.04262 / 28 = -12.35867 eV
polymorph S848, state S848, 28 atoms: 1 F= -.34569675E+03 E0= -.34569675E+03  d E =-.353152E-10  mag=    20.0001
    E0 / atoms = -345.69675 / 28 = -12.34631 eV

VASP's OSZICAR for state S17:
       N       E                     dE             d eps       ncg     rms          rms(c)
DAV:   1     0.440282256644E+04    0.44028E+04   -0.10529E+05 21905   0.212E+03
DAV:   2     0.433850468827E+03   -0.39690E+04   -0.37676E+04 24055   0.102E+03
DAV:   3    -0.328506782748E+03   -0.76236E+03   -0.69146E+03 32835   0.472E+02
DAV:   4    -0.439677985233E+03   -0.11117E+03   -0.10573E+03 34590   0.216E+02
DAV:   5    -0.454436185328E+03   -0.14758E+02   -0.14096E+02 34630   0.653E+01
DAV:   6    -0.457731900377E+03   -0.32957E+01   -0.31410E+01 34780   0.371E+01    0.875E+01
DAV:   7    -0.352243768105E+03    0.10549E+03   -0.11353E+02 30620   0.109E+02    0.579E+01
DAV:   8    -0.348241223280E+03    0.40025E+01   -0.30249E+01 33200   0.356E+01    0.514E+01
DAV:   9    -0.346850763317E+03    0.13905E+01   -0.19802E+01 33260   0.270E+01    0.362E+01
DAV:  10    -0.347134431198E+03   -0.28367E+00   -0.38278E+00 32180   0.248E+01    0.116E+01
DAV:  11    -0.347163786932E+03   -0.29356E-01   -0.94481E-01 33960   0.651E+00    0.280E+00
DAV:  12    -0.347128570910E+03    0.35216E-01   -0.44651E-01 32120   0.924E+00    0.116E+00
DAV:  13    -0.347130669552E+03   -0.20986E-02   -0.59013E-02 32970   0.213E+00    0.764E-01
DAV:  14    -0.347128830028E+03    0.18395E-02   -0.16655E-02 33690   0.191E+00    0.533E-01
DAV:  15    -0.347129361518E+03   -0.53149E-03   -0.49398E-03 33370   0.477E-01    0.320E-01
DAV:  16    -0.347129191043E+03    0.17048E-03   -0.23269E-03 33110   0.744E-01    0.166E-01
DAV:  17    -0.347129170846E+03    0.20197E-04   -0.54618E-04 31790   0.163E-01    0.981E-02
DAV:  18    -0.347129131184E+03    0.39661E-04   -0.90746E-05 25870   0.105E-01    0.434E-02
DAV:  19    -0.347129116615E+03    0.14569E-04   -0.57905E-05 21780   0.637E-02    0.173E-02
DAV:  20    -0.347129110963E+03    0.56523E-05   -0.71288E-06 16800   0.505E-02
   1 F= -.34712911E+03 E0= -.34712911E+03  d E =-.229018E-36  mag=    19.9997

VASP's OUTCAR for state S17, positions and forces, with the atoms in the order C C C C N N N N O O O O O O O O O O O O Mn Mn Mn Mn Y Y Y Y:
 POSITION                                       TOTAL-FORCE (eV/Angst)
 -----------------------------------------------------------------------------------
      2.21701      3.58065     10.43658         0.004695      0.004021     -0.009065
      4.61980      7.10834     10.71012         0.000371     -0.003320     -0.006397
      0.39543      1.24169      3.44067         0.002918      0.001751     -0.009321
      2.80371      4.76243      3.51258         0.010009      0.002448     -0.007148
      2.25054      3.10912      9.29575         0.003393     -0.016375     -0.031955
      2.18583      4.02659     11.56353        -0.010692      0.008440      0.039975
      3.78527      1.16982      2.23239        -0.003982     -0.001414     -0.007200
      0.58616      1.29112      4.64482         0.011346     -0.005795      0.018813
      4.18377      6.79196      9.56832         0.003904      0.004453     -0.002506
      4.16038      6.59137     11.83546         0.002191     -0.002188     -0.002361
      1.97965      7.97149     10.84639        -0.001797     -0.001073      0.002715
      0.64510      3.02692     13.88455         0.006318     -0.001387     -0.002920
      2.32505      6.37535      7.16803        -0.001325      0.008167     -0.008949
      2.52282      5.44708     14.19396         0.010334      0.000939     -0.004499
      3.61854      5.65977      3.10931         0.016923      0.020264      0.000473
      2.43448      3.75832      2.82714         0.000300     -0.028059     -0.026431
      2.36408      4.86021      4.75141        -0.026824     -0.000859      0.030716
      2.33006      1.73707      6.91977         0.003816     -0.008638      0.007818
      3.76619      4.66972      0.20232        -0.002201      0.001598     -0.001515
      4.17923      4.15101      6.83800        -0.001470      0.013324      0.019110
      3.95833      4.55925     12.60468        -0.000607      0.006490      0.003940
      2.40358      4.55328      7.87511        -0.000338     -0.006981     -0.002157
      1.59531      2.97396      5.50619        -0.009699      0.007466      0.007596
      3.66664      2.99013      1.23212        -0.016170      0.003341     -0.004668
      2.24822      8.27135      8.33065        -0.000036     -0.000474     -0.001685
      2.40452      7.55951     13.18888        -0.001521     -0.003004      0.005239
      3.72089      6.77798      0.94027         0.000222     -0.000944     -0.000187
      4.11188      6.36620      5.84131        -0.000079     -0.002191     -0.007432
 -----------------------------------------------------------------------------------
    total drift:                                0.002173     -0.001356      0.003387
